# Optical properties: Na5Zn3CuSi3Se3Cl18, polymorph S5

The nominal charges in Na5Zn3CuSi3Se3Cl18 are Na +1, Zn +2, Cu +1, Si +4, Se -2 and Cl -1.

Optical properties of Na5Zn3CuSi3Se3Cl18 in polymorph S5
Structure: S5 (P1), 33 atoms
Method: independent electrons in r²SCAN+rVV10, shifted by 1.28 eV to HSE06's gap
Left out: excitons, local fields (not in the ±; a field response has them), transitions that need a phonon, spin–orbit coupling in the spectrum, bands over 23 eV up
Not in the ±: HSE06's gap may not have fully settled, as a run with more cycles gives a slightly different one


VASP, static dielectric tensor before the shift
     E(ev)        X           Y           Z          XY          YZ          ZX
    0.000000    3.144654    3.194976    3.168404    0.017090   -0.028199    0.014955

VASP, HSE06's levels at the band edges (eV)
 k-point     3 :       0.0000    0.5000    0.0000
  band No.  band energies     occupation
    118       0.3441      2.00000
    119       0.3969      2.00000
    120       5.1532      0.00000
    121       5.2479      0.00000
 k-point     1 :       0.0000    0.0000    0.0000
  band No.  band energies     occupation
    118       0.3431      2.00000
    119       0.3945      2.00000
    120       4.7317      0.00000
    121       5.2594      0.00000

Direct transitions in r²SCAN+rVV10, with oscillator strengths f along x, y, z
lowest: 3.055 eV at Γ, (Cu d 85%) → (Cl s 24%, Si s 17%, Zn s 15%, Cl p 12% and Se s 11%), f = 0.0100, 0.0501, 0.0881

First and highest prominent peaks of the mean ε₂ below 14 eV
7.34 eV: 3.34, Se p → Cl p 9% and Se p → Si p 9%
10.16 eV: 3.92, Cl p → Cl p 14% and Cl p → Si p 12%
11.10 eV: 4.28, Cl p → Cl p 15% and Cl p → Zn p 8%

Highest prominent peak of the loss function below 24 eV
22.3 eV: 2.30

Colour of daylight after 10 µm (CIELAB)
after the shift: L* 100, a* 0, b* 0
with no shift: L* 100, a* 0, b* 0

Values (± is the change between k-meshes, and at least the last digit)
Gap in r²SCAN+rVV10 (eV): 3.05
Gap in HSE06 (eV): 4.33 ± 0.01
Least direct gap after the shift (eV): 4.33 ± 0.01
Gap in HSE06 with r²SCAN's spin–orbit change (eV): 4.30 ± 0.01
Mean electronic permittivity after the shift: 2.90 ± 0.01
Most that the missing bands could add to it, by the sum rule: 0.24
Mean permittivity with no shift: 3.17
Mean index at 589 nm: 1.729 ± 0.001
Birefringence at 589 nm without local fields: 0.022 ± 0.001
Abbe number: 38 ± 1
Energy at which absorption first reaches 1 per µm (eV): 4.70 ± 0.03
Absorption 0.5 eV above the least direct gap (1/µm): 2.0 ± 0.4
Exciton's radius in the hydrogen model (Å): 3.3 (under the model's least radius, 8; binding: no value)

Wall time and hardware
Rough PBE steps, only to start the orbitals (for the spectrum), in VASP at 600 eV, 33 atoms of S5 (P1), 8 k-points, 152 bands: 155 s on 16 CPU cores (Intel(R) Xeon(R) Processor)
r²SCAN+rVV10, self-consistent (for the spectrum), in VASP at 600 eV, 33 atoms of S5 (P1), 8 k-points, 152 bands: 395 s on 16 CPU cores (Intel(R) Xeon(R) Processor)
r²SCAN+rVV10, dielectric function at the held density (for the spectrum), in VASP at 600 eV, 33 atoms of S5 (P1), 8 k-points, 368 bands: 345 s on 16 CPU cores (Intel(R) Xeon(R) Processor)
r²SCAN+rVV10, dielectric function at the held density (for the spectrum), in VASP at 600 eV, 33 atoms of S5 (P1), 19 k-points, 368 bands: 821 s on 16 CPU cores (Intel(R) Xeon(R) Processor)
r²SCAN+rVV10, dipoles at single k-points at the held density (for the spectrum), in VASP at 600 eV, 33 atoms of S5 (P1), 1 k-point, 160 bands: 68 s on 16 CPU cores (Intel(R) Xeon(R) Processor)
Rough PBE steps, only to start the orbitals (for HSE06's gap), in VASP at 500 eV, 33 atoms of S5 (P1), 4 k-points, 149 bands: 39 s on 16 CPU cores (Intel(R) Xeon(R) Processor)
r²SCAN, self-consistent (for HSE06's gap), in VASP at 500 eV, 33 atoms of S5 (P1), 4 k-points, 149 bands: 89 s on 16 CPU cores (Intel(R) Xeon(R) Processor)
r²SCAN, continued with the band edges' points (for HSE06's gap), in VASP at 500 eV, 33 atoms of S5 (P1), 4 k-points, 149 bands: 83 s on 16 CPU cores (Intel(R) Xeon(R) Processor)
HSE06, self-consistent from converged r²SCAN orbitals (for HSE06's gap), in VASP at 500 eV, 33 atoms of S5 (P1), 4 k-points, 140 bands: 345 s on 16 CPU cores (Intel(R) Xeon(R) Processor)
Rough PBE steps, only to start the orbitals (for the error bar of HSE06's gap), in VASP at 500 eV, 33 atoms of S5 (P1), 2 k-points, 150 bands: 22 s on 16 CPU cores (AMD EPYC)
r²SCAN, self-consistent (for the error bar of HSE06's gap), in VASP at 500 eV, 33 atoms of S5 (P1), 2 k-points, 150 bands: 49 s on 16 CPU cores (AMD EPYC)
r²SCAN, continued with the band edges' points (for the error bar of HSE06's gap), in VASP at 500 eV, 33 atoms of S5 (P1), 2 k-points, 150 bands: 49 s on 16 CPU cores (AMD EPYC)
HSE06, self-consistent from converged r²SCAN orbitals (for the error bar of HSE06's gap), in VASP at 500 eV, 33 atoms of S5 (P1), 2 k-points, 144 bands: 136 s on 16 CPU cores (AMD EPYC)
Rough PBE steps, only to start the orbitals (for the spin–orbit change), in VASP at 500 eV, 33 atoms of S5 (P1), 2 k-points, 150 bands: 37 s on 16 CPU cores (AMD EPYC)
r²SCAN, self-consistent (for the spin–orbit change), in VASP at 500 eV, 33 atoms of S5 (P1), 2 k-points, 150 bands: 70 s on 16 CPU cores (AMD EPYC)
r²SCAN, continued with the band edges' points (for the spin–orbit change), in VASP at 500 eV, 33 atoms of S5 (P1), 2 k-points, 150 bands: 65 s on 16 CPU cores (AMD EPYC)
Rough PBE steps, only to start the orbitals of spinors (for the spin–orbit change), in VASP at 500 eV, 33 atoms of S5 (P1), 2 k-points, 298 bands: 142 s on 16 CPU cores (AMD EPYC)
r²SCAN with spin–orbit coupling, self-consistent (for the spin–orbit change), in VASP at 500 eV, 33 atoms of S5 (P1), 2 k-points, 298 bands: 369 s on 16 CPU cores (AMD EPYC)
r²SCAN with spin–orbit coupling, continued with the band edges' points (for the spin–orbit change), in VASP at 500 eV, 33 atoms of S5 (P1), 2 k-points, 298 bands: 275 s on 16 CPU cores (AMD EPYC)

Further known sources of error: the limited number of empty bands.
